# A swap for S1289: KRbTlV3Cl9

Its self-consistent runs, the preliminary ones and those for corrections included. Energies and band edges depend on the cutoff and k-points, and different programs and functionals share no zero. A gap that is reported also takes in k-points off these meshes
| Program | Functional | Cutoff (eV) | Cell | Å³/atom | k-points | Energy (eV) | Band edges on its mesh (eV) | Pressure (GPa) | Largest force (eV/Å) |
| --- | --- | --- | --- | --- | --- | --- | --- | --- | --- |
| Our DFT code | r2scan+rvv10 (spin) | 500 | Rb4K4Tl4V12Cl36 | 23.855 | 6 | −139181.81609 | 6.0626 8.3599 | −0.165 | 0.1869 |
| Our DFT code | r2scan+rvv10 (spin) | 500 | Rb4K4Tl4V12Cl36 | 23.700 | 6 | −139181.87607 | 6.1568 8.4163 | 0.003 | 0.0095 |
| Our DFT code | r2scan+rvv10 (spin) | 500 | Rb4K4Tl4V12Cl36 | 23.700 | 22 | −139181.87615 | 6.1629 8.4046 | 0.003 | 0.0096 |
| Our DFT code | r2scan+rvv10 (spin) | 500 | Rb8K8Tl8V24Cl72 | 23.700 | 3 | −278363.79036 | 6.1792 8.4016 | −0.009 | 0.0110 |
| Our DFT code | r2scan+rvv10 (spin) | 500 | Rb8Tl8K8V24Cl72 | 23.700 | 3 | −278363.76448 | 6.1541 8.3438 | 0.001 | 0.0195 |
| Our DFT code | r2scan+rvv10 (spin) | 500 | Tl8Rb8K8V24Cl72 | 23.700 | 3 | −278363.75884 | 6.1614 8.4541 | 0.002 | 0.0239 |
| Our DFT code | r2scan+rvv10 (spin) | 500 | Rb4K4Tl4V12Cl36 | 23.700 | 10 | −139181.87611 | 6.1629 8.4046 | 0.003 | 0.0096 |
| Our DFT code | r2scan+rvv10 (spin) | 500 | Rb4K4Tl4V12Cl36 | 23.700 | 22 | −139181.87615 | 6.1629 8.4046 |  |  |
| Our DFT code | r2scan+rvv10 (spin) | 500 | Rb4K4Tl4V12Cl36 | 23.700 | 6 | −139181.87614 | 6.1568 8.4163 | 0.003 | 0.0096 |
| Our DFT code | r2scan+rvv10 (spin) | 500 | Rb8K8Tl8V24Cl72 | 23.700 | 6 | −278363.79032 | 6.1791 8.3923 | −0.009 | 0.0110 |
| Our DFT code | r2scan+rvv10 (spin) | 500 | Rb8Tl8K8V24Cl72 | 23.700 | 6 | −278363.76433 | 6.1603 8.3402 | 0.001 | 0.0196 |
| Our DFT code | r2scan+rvv10 (spin) | 500 | Tl8Rb8K8V24Cl72 | 23.700 | 6 | −278363.75873 | 6.1658 8.4409 | 0.002 | 0.0238 |
| Our DFT code | r2scan+rvv10 (spin) | 500 | Rb8K8Tl8V24Cl72 | 23.700 | 3 | −278363.75244 | 6.1565 8.4158 | −0.002 | 0.0077 |
